# Carrier masses: PtPb3Cl10, polymorph S7

The nominal charges in PtPb3Cl10 are Pt +4, Pb +2 and Cl -1.

Band edges (VASP, r²SCAN without spin–orbit coupling; interpolated by BoltzTraP2)
| State | Share that it stands for at 300 K | k-points | Valence top (eV) | Conduction bottom (eV) | Gap (eV) | Fit's miss at held-out points (meV) |
| --- | --- | --- | --- | --- | --- | --- |
| S7 | 1.00 | 126 | 1.352 | 3.387 | 2.035 | 2.3 |

Effective masses at 300 K and a net doping of 10¹⁷ per cm³, in mₑ (BoltzTraP2; the conductivity mass is the harmonic mean of three perpendicular axes; k and [u v w], a lattice direction within 8°, refer to the cell that was run, which may be oblique and unlike the conventional one, and directions in round brackets are Cartesian in its frame; ± is the largest change with a tenth of the k-points left out)
| State | Carriers | Edge's character in the run that relaxed the cell | Edge at k | Valleys there, with spin | Band's width (eV) | Conductivity mass | Lightest | Heaviest | Density-of-states mass |
| --- | --- | --- | --- | --- | --- | --- | --- | --- | --- |
| S7 | holes | Cl p 57%, Pt d 21%, Pb s 20% | (0.167, −0.167, 0.167), in a valley that is flat to 13 meV as far as (0, 0, 0) | 2 | 0.09 | 7.9 ± 0.6 | 5.3 along (−0.32, −0.15, 0.94) | 14 along (−0.42, 0.91, 0.00) | 9.4 |
| S7 | electrons | Pt d 61%, Cl p 34% | (0, 0.5, 0.5) | 2 | 0.14 | 6.67 ± 0.02 | 3.2 along [0 2 1] | 23 along (0.86, 0.02, 0.50) | 6.6 |

The undoped crystal, with the gap for atoms at rest widened by 1.46 eV, as the dielectric-dependent hybrid of r²SCAN widens it
| State | T (K) | Gap (eV) | N_c (per cm³) | N_v (per cm³) | Carriers of each kind (per cm³) |
| --- | --- | --- | --- | --- | --- |
| S7 | 300 | 3.50 | 4.2×10²⁰ | 7.3×10²⁰ | 2.3×10⁻⁹ |
| S7 | 600 | 3.50 | 1.0×10²¹ | 1.9×10²¹ | 2.8×10⁶ |
| S7 | 900 | 3.50 | 1.6×10²¹ | 3.1×10²¹ | 3.6×10¹¹ |

No mobility from the Boltzmann equation
For holes: The holes' conductivity mass is over 3 electron masses, so they would go only about an atomic spacing between collisions, and band transport doesn't describe them.
For electrons: The electrons' conductivity mass is over 3 electron masses, so they would go only about an atomic spacing between collisions, and band transport doesn't describe them.

Wall time and hardware
VASP, r²SCAN, the density and the bands at 126 k-points, with their fit; 28 atoms; 1078 s on 60 CPUs (Intel Xeon)
BoltzTraP2, four fits of the bands with their transport sums; 28 atoms; 14 s on 4 CPUs (AMD EPYC)
BoltzTraP2, one fit with the sums for the Hall factor; 28 atoms; 20 s on 16 CPUs (Intel Xeon)
